# Phonons of B2O3 in DFT: Sn2B2OF8

Calculated with VASP (r²SCAN+rVV10) and phonopy.

## The displacements

| Run | Atom | Displacement (Å) | Energy above the undisplaced cell (meV) | Restoring force over displacement (eV/Å²) | Electronic steps |
| --- | --- | --- | --- | --- | --- |
| 1 | B 1 | 0.0000 0.0000 −0.0200 | 7.11 | 34.348 | 9 |
| 2 | B 1 | 0.0100 −0.0173 0.0000 | 11.03 | 54.394 | 9 |
| 3 | B 1 | −0.0100 −0.0173 0.0000 | 7.84 | 37.398 | 9 |
| 4 | O 25 | 0.0000 0.0000 −0.0200 | 4.12 | 19.641 | 9 |
| 5 | O 25 | 0.0100 −0.0173 0.0000 | 3.92 | 18.391 | 9 |
| 6 | O 25 | −0.0100 −0.0173 0.0000 | 7.43 | 36.209 | 9 |
| 7 | O 37 | 0.0100 −0.0173 0.0000 | 6.48 | 30.886 | 9 |
| 8 | O 37 | 0.0000 0.0000 −0.0200 | 7.54 | 36.459 | 9 |
| 9 | B 1 | 0.0000 0.0000 0.0200 | 7.01 | 33.800 | 9 |
| 10 | B 1 | −0.0100 0.0173 0.0000 | 10.51 | 50.870 | 9 |
| 11 | B 1 | 0.0100 0.0173 0.0000 | 7.96 | 39.096 | 9 |
| 12 | O 25 | 0.0000 0.0000 0.0200 | 4.34 | 20.149 | 9 |
| 13 | O 25 | −0.0100 0.0173 0.0000 | 3.96 | 18.518 | 9 |
| 14 | O 25 | 0.0100 0.0173 0.0000 | 7.25 | 34.709 | 9 |
| 15 | O 37 | −0.0100 0.0173 0.0000 | 6.66 | 32.353 | 9 |
| 16 | O 37 | 0.0000 0.0000 0.0200 | 7.54 | 36.464 | 9 |

## The run that the report quotes

```
DAV:   3    -0.537456304618E+03   -0.12114E-02   -0.15248E-01  6405   0.135E+00    0.669E-01
DAV:   4    -0.537462372615E+03   -0.60680E-02   -0.49603E-02  6360   0.120E+00    0.449E-01
DAV:   5    -0.537457773309E+03    0.45993E-02   -0.17836E-02  6435   0.620E-01    0.470E-02
DAV:   6    -0.537457964706E+03   -0.19140E-03   -0.69875E-04  5490   0.880E-02    0.312E-02
DAV:   7    -0.537457967176E+03   -0.24696E-05   -0.26758E-05  6900   0.258E-02    0.152E-02
DAV:   8    -0.537457963411E+03    0.37651E-05   -0.19430E-05  6375   0.221E-02    0.454E-03
DAV:   9    -0.537457962288E+03    0.11230E-05   -0.78747E-07  3000   0.599E-03
   1 F= -.53745796E+03 E0= -.53745796E+03  d E =-.295060E-12
```

```
  FREE ENERGIE OF THE ION-ELECTRON SYSTEM (eV)
  ---------------------------------------------------
  free  energy   TOTEN  =      -537.45796229 eV

  energy  without entropy=     -537.45796229  energy(sigma->0) =     -537.45796229
 POSITION                                       TOTAL-FORCE (eV/Angst)
 -----------------------------------------------------------------------------------
     -2.95072     -6.90503     -3.22102        -0.524430      0.954704     -0.059409
      1.36136     -6.88771     -3.22102         0.018523      0.004113      0.002774
     -0.79968    -10.63073     -3.22102         0.022269     -0.050792     -0.006635
     -0.79968     -3.14468     -3.22102        -0.008689     -0.008519     -0.002285
     -2.32353     -5.22118     -5.96109        -0.019838     -0.002192      0.008318
      1.99854     -5.22118     -5.96109         0.011205     -0.010196      0.006259
     -0.16250     -8.96420     -5.96109         0.015253     -0.004914     -0.003620
     -0.16250     -1.47815     -5.96109        -0.007880      0.011641      0.000038
     -1.19887     -6.60626     -0.48095        -0.025456      0.037904      0.008513
      3.12321     -6.60626     -0.48095         0.005675      0.005875     -0.003168
      0.96217    -10.34929     -0.48095         0.006360     -0.016464     -0.004925
      0.96217     -2.86323     -0.48095        -0.009754     -0.011784      0.003636
     -0.16250    -13.49396     -4.99918         0.057210     -0.037866      0.056346
     -0.16250     -6.00791     -4.99918        -0.003394      0.013844     -0.009856
     -2.32353     -9.75094     -4.99918        -0.003256     -0.024689     -0.027442
      1.99854     -9.75094     -4.99918         0.007494     -0.001052      0.001749
     -0.79968    -11.82743     -7.73926         0.005396     -0.010649     -0.000822
     -0.79968     -4.34138     -7.73926        -0.005234     -0.004543      0.001356
     -2.96072     -8.08441     -7.73926        -0.006636      0.009160      0.008808
      1.36136     -8.08441     -7.73926         0.009706     -0.001825     -0.000953
      0.96217    -12.10888     -2.25912         0.027835     -0.115891     -0.039151
      0.96217     -4.62283     -2.25912        -0.006503     -0.004491     -0.004278
     -1.19887     -8.36585     -2.25912         0.126968     -0.061177      0.086215
      3.12321     -8.36585     -2.25912        -0.004006      0.014662      0.000303
      0.63626    -12.71850     -5.79562         0.010445      0.011335     -0.020049
      0.63626     -5.23245     -5.79562        -0.003977     -0.001195     -0.002161
     -1.52478     -8.97547     -5.79562        -0.008055      0.003567      0.006281
      2.79730     -8.97547     -5.79562         0.000197     -0.002686     -0.005716
     -0.10878    -11.80487     -3.05556        -0.032916      0.041417     -0.012315
     -0.10878     -4.31881     -3.05556         0.006811      0.002716     -0.002955
     -2.26982     -8.06184     -3.05556         0.252058     -0.454394      0.045030
      2.05226     -8.06184     -3.05556        -0.007430     -0.000624     -0.002867
     -0.52749    -12.90691     -0.31549        -0.005699      0.001359      0.001663
     -0.52749     -5.42085     -0.31549         0.003747     -0.008231     -0.003168
     -2.68853     -9.16388     -0.31549         0.005545      0.003755     -0.015626
      1.63355     -9.16388     -0.31549        -0.002029      0.006242     -0.001098
     -3.99567     -6.92070     -4.11010         0.136757     -0.079440      0.089517
      0.32641     -6.92070     -4.11010        -0.010104     -0.008367      0.003971
     -1.83463    -10.66373     -4.11010        -0.007869      0.018437      0.001681
     -1.83463     -3.17767     -4.11010         0.002941      0.005951     -0.000992
     -1.83463     -4.30838     -6.85017         0.006406      0.001381     -0.002237
      2.48745     -4.30838     -6.85017        -0.002944      0.004695     -0.000003
      0.32641     -8.05141     -6.85017        -0.005207     -0.001118      0.001808
      0.32641     -0.56535     -6.85017         0.006151     -0.006417     -0.006122
      1.50822    -11.22908     -1.37003        -0.000686      0.028180      0.015709
      1.50822     -3.74303     -1.37003         0.001357      0.006473      0.000726
     -0.65282     -7.48606     -1.37003        -0.022027     -0.034389     -0.043990
      3.66926     -7.48606     -1.37003        -0.003125     -0.010201      0.001162
     -1.52478     -5.99664     -5.16465         0.014107     -0.010360      0.005260
      2.79730     -5.99664     -5.16465        -0.020001      0.008127     -0.002059
      0.63626     -9.73967     -5.16465        -0.007887      0.004616      0.002800
      0.63626     -2.25361     -5.16465         0.012359     -0.000423      0.011870
     -2.26982     -6.91027     -7.90472         0.006695     -0.009128      0.001472
      2.05226     -6.91027     -7.90472        -0.004997     -0.003042      0.003873
     -0.10878    -10.65330     -7.90472        -0.003050      0.005661      0.004354
     -0.10878     -3.16724     -7.90472         0.006000      0.003981      0.000930
     -2.68853     -5.80823     -2.42458         0.012542     -0.266366     -0.112723
      1.63355     -5.80823     -2.42458        -0.004566     -0.001327      0.004186
     -0.52749     -9.55126     -2.42458        -0.028805      0.052981      0.005916
     -0.52749     -2.06520     -2.42458         0.008440      0.001973      0.004099
 -----------------------------------------------------------------------------------
    total drift:                                0.000210     -0.000069      0.000485
```

## Frequencies at the wave vectors that the supercell holds, in THz

(0.500, 0.000, 0.000): 4.42 4.65 4.76 4.83 5.36 5.59 5.94 6.31 6.75 7.51 7.75 7.85 9.17 12.16 13.01 14.46 15.60 15.73 16.22 16.77 17.36 17.99 18.12 18.56 19.06 19.45 20.67 21.24 23.77 25.57 26.87 28.92 32.71 37.39 37.70 37.87 39.03 39.12 40.18 40.39 41.39 42.17 43.00 44.33 44.79

Further known sources of error: the form of the fit or interpolation.
